# Thermal expansion and heat capacity: KLuBr4, polymorph S8

The nominal charges in KLuBr4 are K +1, Lu +3 and Br -1.

Thermal expansion and heat capacity of polymorph S8, from harmonic phonons in the learned potential
| At 300 K | Value | Error bar | The bar covers |
| --- | --- | --- | --- |
| Volume expansion, first order (10⁻⁶/K) | 106.2 | ±9.8 | supercell, mesh and strain |
| Grüneisen parameter, αBV/Cv | 0.96 | ±0.10 | supercell, mesh and strain |
| Cp (J/(K mol of atoms)) | 25.09 | ±0.23 | supercell, mesh and strain; the expansion's bar |
| Vibrational entropy (J/(K mol of atoms)) | 47.69 | ±0.01 | supercell, mesh and strain |
| Static bulk modulus (GPa) | 10.9 | ±0.1 | supercell, mesh and strain |
| Cp (J/(g K)) | 0.282 | ±0.003 | supercell, mesh and strain; the expansion's bar |
| Debye temperature of the hot limit, from the mean square frequency (K) | 212 | not calculated | nothing |

Linear expansion of S8 at 300 K, to first order (10⁻⁶/K)
| Run | Along a | Along b | Along c | Least principal value | Middle | Greatest |
| --- | --- | --- | --- | --- | --- | --- |
| Main | 21.5 | 32.3 | 48.9 | 14.7 | 27.6 | 63.9 |
| Repeated with other settings | 7.9 | 33.7 | 75.5 | −4.6 | 30.1 | 90.5 |

Against temperature
| T (K) | Volume expansion, first order (10⁻⁶/K) | Volume expansion, quasi-harmonic over volume (10⁻⁶/K) | Cp, first order (J/(g K)) | Bulk modulus, quasi-harmonic over volume (GPa) |
| --- | --- | --- | --- | --- |
| 100 | 95.1 | none | 0.232 | none |
| 200 | 104.2 | none | 0.271 | none |
| 300 | 106.2 | none | 0.282 | none |
| 400 | 106.9 | none | 0.288 | none |

Sources of the error bar on the first-order volume expansion of S8, added in quadrature
| Source | Arithmetic | Change (10⁻⁶/K) |
| --- | --- | --- |
| supercell, mesh and strain | 116.01 − 106.19 | 9.82 |

Limits and warnings
No bar covers anharmonicity beyond the quasi-harmonic level or the functional's error.
The two runs' linear values differ by over half of their range, so the anisotropy isn't resolved.
For S8 the route over volume gave too little to compare with, so the expansion's bar lacks the two theories' difference, which may be its largest part.
With the force constants interpolated between the supercell's own wave vectors, S8 has imaginary modes down to 0.21i THz, which are left out of any sum that meets them. At q = (3/8, 1/2, −1/4) in the conventional cell's reciprocal axes, interpolation gives 0.21i THz, and a supercell that holds that wave vector gives 0.38 THz. So that mode is an artefact of the interpolation.
In S8 56% of the rms force at 600 K isn't harmonic, so its values at that temperature and above are rough.
For K in S8 52% of the rms force isn't harmonic at 300 K, so that element's motion is rough from there.
No separate long-range electric term is added to the phonons, so the splitting of longitudinal from transverse optical modes is missing at Γ and rough near it.
Values above room temperature assume that the phase survives.

Wall time and hardware
The relaxation and the phonons at rest, under strain and at each volume, with their tests, in the learned potential, for S8 (36 atoms in the cell): 10 s on one H100 and 20 CPU cores, both shared with up to five other calculations.
